# A search for the first reaction for S1: SrVPo3

Its self-consistent runs, the preliminary ones and those for corrections included. Energies and band edges depend on the program, functional, cutoff and k-points. VASP's pressures are less well converged than its energies
| Program | Functional | Cutoff (eV) | Cell | Å³/atom | k-points | Energy (eV) | Pressure (GPa) | Largest force (eV/Å) |
| --- | --- | --- | --- | --- | --- | --- | --- | --- |
| VASP | r2scan+rvv10 (spin) | 500 | Sr1Po1 | 40.395 | 8 | −81.87916 |  | 0.0000 |
| VASP | r2scan+rvv10 | 600 | Sr1Po1 | 39.592 | 8 | −81.88693 | 0.033 | 0.0000 |
| VASP | r2scan+rvv10 | 600 | Sr1Po1 | 39.592 | 16 | −81.90217 | −0.034 | 0.0000 |
| VASP | r2scan+rvv10 (spin) | 500 | V4Po8 | 28.628 | 4 | −536.86711 |  | 0.2379 |
| VASP | r2scan+rvv10 (spin) | 600 | V4Po8 | 28.554 | 4 | −536.98941 | 0.060 | 0.0219 |
| VASP | r2scan+rvv10 (spin) | 600 | V4Po8 | 28.554 | 15 | −536.99024 | 0.012 | 0.0282 |
| VASP | r2scan+rvv10 | 500 | V4Po8 | 28.554 | 6 | −530.36504 |  | 1.0156 |
| VASP | r2scan+rvv10 (spin) | 500 | V4Po8 | 28.554 | 6 | −536.88102 |  | 0.0296 |
| VASP | r2scan+rvv10 (spin) | 500 | V4Po8 | 28.554 | 14 | −536.61860 |  | 0.0142 |
| VASP | r2scan+rvv10 (spin) | 500 | V8Po16 | 28.554 | 9 | −1073.54054 |  | 0.1148 |
| VASP | r2scan+rvv10 (spin) | 600 | V4Po8 | 28.554 | 8 | −536.98923 | 0.012 | 0.0292 |
| VASP | r2scan+rvv10 (spin) | 500 | Sr2Po4 | 38.914 | 6 | −281.09069 |  | 0.0006 |
| VASP | r2scan+rvv10 | 600 | Sr2Po4 | 37.477 | 6 | −281.14522 | −0.000 | 0.0011 |
| VASP | r2scan+rvv10 | 600 | Sr2Po4 | 37.477 | 18 | −281.13115 | 0.014 | 0.0088 |
| VASP | r2scan+rvv10 (spin) | 500 | V3Po4 | 28.511 | 9 | −283.19973 |  | 0.9587 |
| VASP | r2scan+rvv10 (spin) | 600 | V3Po4 | 26.646 | 18 | −284.64786 | −0.030 | 0.0157 |
| VASP | r2scan+rvv10 (spin) | 600 | V3Po4 | 26.617 | 18 | −284.64780 | 0.006 | 0.0231 |
| VASP | r2scan+rvv10 | 500 | V3Po4 | 26.617 | 40 | −281.24359 |  | 0.8773 |
| VASP | r2scan+rvv10 (spin) | 500 | V3Po4 | 26.617 | 40 | −284.56317 |  | 0.0350 |
| VASP | r2scan+rvv10 (spin) | 500 | V3Po4 | 26.617 | 40 | −284.45418 |  | 0.1700 |
| VASP | r2scan+rvv10 (spin) | 500 | V3Po4 | 26.617 | 40 | −284.36037 |  | 0.3072 |
| VASP | r2scan+rvv10 (spin) | 500 | V6Po8 | 26.617 | 38 | −568.94506 |  | 0.1247 |
| VASP | r2scan+rvv10 (spin) | 500 | V3Po4 | 26.617 | 43 | −284.56365 |  | 0.0308 |
| VASP | r2scan+rvv10 (spin) | 500 | V6Po8 | 26.617 | 31 | −568.95867 |  | 0.1544 |
| VASP | r2scan+rvv10 (spin) | 500 | V3Po4 | 26.617 | 61 | −284.56230 |  | 0.0282 |
| VASP | r2scan+rvv10 (spin) | 500 | V6Po8 | 26.617 | 38 | −568.94620 |  | 0.1420 |
| VASP | r2scan+rvv10 (spin) | 500 | V3Po4 | 26.617 | 43 | −284.56114 |  | 0.0392 |
| VASP | r2scan+rvv10 (spin) | 500 | V6Po8 | 26.617 | 38 | −568.86718 |  | 0.2037 |
| VASP | r2scan+rvv10 (spin) | 600 | V3Po4 | 26.617 | 72 | −284.62856 | 0.058 | 0.0271 |
| VASP | r2scan+rvv10 (spin) | 500 | V3Po4 | 28.511 | 40 | −283.21820 |  | 0.9643 |
| VASP | r2scan+rvv10 (spin) | 500 | V3Po4 | 28.511 | 40 | −283.08979 |  | 1.0541 |
| VASP | r2scan+rvv10 (spin) | 500 | V6Po8 | 28.511 | 38 | −566.26378 |  | 1.0955 |
| VASP | r2scan+rvv10 (spin) | 500 | V3Po4 | 28.511 | 43 | −283.21058 |  | 0.9642 |
| VASP | r2scan+rvv10 (spin) | 500 | Po3 | 38.978 | 9 | −176.42415 |  | 0.1847 |
| VASP | r2scan+rvv10 | 600 | Po3 | 37.831 | 9 | −176.47221 | −0.032 | 0.0028 |
| VASP | r2scan+rvv10 | 600 | Po3 | 37.831 | 31 | −176.51426 | −0.193 | 0.0213 |
| VASP | r2scan+rvv10 (spin) | 500 | V4Po4 | 25.839 | 10 | −299.48182 |  | 0.2220 |
| VASP | r2scan+rvv10 (spin) | 600 | V4Po4 | 25.653 | 16 | −300.32328 | −0.036 | 0.0085 |
| VASP | r2scan+rvv10 (spin) | 600 | V4Po4 | 25.686 | 10 | −300.28099 | −0.003 | 0.0152 |
| VASP | r2scan+rvv10 (spin) | 600 | V4Po4 | 25.686 | 30 | −300.33574 | −0.078 | 0.0232 |
| VASP | r2scan+rvv10 | 500 | V4Po4 | 25.686 | 16 | −293.57395 |  | 0.0125 |
| VASP | r2scan+rvv10 (spin) | 500 | V4Po4 | 25.686 | 16 | −300.24510 |  | 0.0209 |
| VASP | r2scan+rvv10 (spin) | 500 | V4Po4 | 25.686 | 16 | −300.61330 |  | 0.0490 |
| VASP | r2scan+rvv10 (spin) | 500 | V4Po4 | 25.686 | 16 | −300.20946 |  | 0.0218 |
| VASP | r2scan+rvv10 (spin) | 500 | V4Po4 | 25.686 | 16 | −300.62070 |  | 0.0233 |
| VASP | r2scan+rvv10 (spin) | 500 | V8Po8 | 25.686 | 10 | −601.22456 |  | 0.0853 |
| VASP | r2scan+rvv10 (spin) | 500 | V4Po4 | 25.686 | 16 | −300.24394 |  | 0.0237 |
| VASP | r2scan+rvv10 (spin) | 500 | V8Po8 | 25.686 | 14 | −600.84614 |  | 0.3314 |
| VASP | r2scan+rvv10 (spin) | 500 | V4Po4 | 25.686 | 16 | −300.24357 |  | 0.0215 |
| VASP | r2scan+rvv10 (spin) | 500 | V8Po8 | 25.686 | 10 | −601.26138 |  | 0.1320 |
| VASP | r2scan+rvv10 (spin) | 500 | V8Po8 | 25.686 | 12 | −600.87977 |  | 0.3490 |
| VASP | r2scan+rvv10 (spin) | 500 | V4Po4 | 25.686 | 18 | −300.24545 |  | 0.0226 |
| VASP | r2scan+rvv10 (spin) | 600 | V4Po4 | 24.927 | 10 | −300.81699 | −0.015 | 0.0163 |
| VASP | r2scan+rvv10 (spin) | 600 | V4Po4 | 24.908 | 10 | −300.81683 | 0.021 | 0.0197 |
| VASP | r2scan+rvv10 (spin) | 600 | V8Po8 | 25.010 | 6 | −601.56287 | 0.000 | 0.0188 |
| VASP | r2scan+rvv10 (spin) | 600 | V4Po4 | 24.908 | 28 | −300.87982 | −0.046 | 0.0209 |
| VASP | r2scan+rvv10 (spin) | 500 | V4Po4 | 25.839 | 35 | −299.52265 |  | 0.2075 |
| VASP | r2scan+rvv10 (spin) | 500 | V4Po4 | 25.839 | 35 | −299.88333 |  | 0.2944 |
| VASP | r2scan+rvv10 (spin) | 500 | V4Po4 | 25.839 | 35 | −299.75794 |  | 0.2299 |
| VASP | r2scan+rvv10 (spin) | 500 | V4Po4 | 24.908 | 30 | −300.02662 |  | 0.0232 |
| VASP | r2scan+rvv10 (spin) | 500 | V4Po4 | 24.908 | 30 | −300.62161 |  | 0.0825 |
| VASP | r2scan+rvv10 (spin) | 500 | V4Po4 | 24.908 | 30 | −299.90205 |  | 0.0708 |
| VASP | r2scan+rvv10 (spin) | 500 | V4Po4 | 24.908 | 30 | −300.80373 |  | 0.0256 |
| VASP | r2scan+rvv10 (spin) | 500 | V8Po8 | 24.908 | 26 | −601.20390 |  | 0.1032 |
| VASP | r2scan+rvv10 (spin) | 500 | V4Po4 | 24.908 | 36 | −300.02218 |  | 0.0229 |
| VASP | r2scan+rvv10 (spin) | 500 | V8Po8 | 24.908 | 18 | −600.87418 |  | 0.6020 |
| VASP | r2scan+rvv10 (spin) | 500 | Ba4F10 | 16.908 | 8 | −188.24522 |  | 0.0803 |
| VASP | r2scan+rvv10 (spin) | 600 | Ba4F10 | 16.628 | 12 | −188.27630 | −0.019 | 0.0041 |
| VASP | r2scan+rvv10 | 500 | Ba4F10 | 16.628 | 17 | −187.78180 |  | 0.1494 |
| VASP | r2scan+rvv10 (spin) | 500 | Ba4F10 | 16.628 | 17 | −188.26484 |  | 0.0253 |
| VASP | r2scan+rvv10 (spin) | 500 | Ba4F10 | 16.628 | 17 | −187.78176 |  | 0.1479 |
| VASP | r2scan+rvv10 (spin) | 500 | Ba4F10 | 16.628 | 17 | −188.26003 |  | 0.0347 |
| VASP | r2scan+rvv10 (spin) | 500 | Ba4F10 | 16.628 | 17 | −188.25931 |  | 0.0370 |
| VASP | r2scan+rvv10 (spin) | 500 | Ba4F10 | 16.628 | 17 | −188.09513 |  | 0.1722 |
| VASP | r2scan+rvv10 (spin) | 500 | Ba8F20 | 16.628 | 12 | −376.52258 |  | 0.0342 |
| VASP | r2scan+rvv10 (spin) | 600 | Ba4F10 | 16.628 | 42 | −188.26667 | −0.035 | 0.0606 |
| VASP | r2scan+rvv10 (spin) | 500 | Ba1F2 | 19.762 | 10 | −45.63153 |  | 0.0000 |
| VASP | r2scan+rvv10 | 600 | Ba1F2 | 19.520 | 8 | −45.62520 | 0.014 | 0.0000 |
| VASP | r2scan+rvv10 | 600 | Ba1F2 | 19.520 | 20 | −45.62528 | −0.003 | 0.0000 |
| VASP | r2scan+rvv10 (spin) | 500 | Ba4F8 | 17.914 | 10 | −182.44329 |  | 0.0223 |
| VASP | r2scan+rvv10 | 600 | Ba4F8 | 17.558 | 8 | −182.44201 | 0.010 | 0.0231 |
| VASP | r2scan+rvv10 | 600 | Ba4F8 | 17.558 | 28 | −182.44258 | −0.004 | 0.0231 |
| VASP | r2scan+rvv10 (spin) | 500 | Ba2F4 | 17.015 | 10 | −90.81487 |  | 0.0000 |
| VASP | r2scan+rvv10 | 600 | Ba2F4 | 16.470 | 8 | −90.82953 | 0.026 | 0.0000 |
| VASP | r2scan+rvv10 | 600 | Ba2F4 | 16.470 | 24 | −90.82941 | −0.006 | 0.0000 |
| VASP | r2scan+rvv10 (spin) | 500 | Sr1F2 | 16.284 | 10 | −38.01568 |  | 0.0000 |
| VASP | r2scan+rvv10 | 600 | Sr1F2 | 15.960 | 8 | −38.01176 | 0.040 | 0.0000 |
| VASP | r2scan+rvv10 | 600 | Sr1F2 | 15.960 | 22 | −38.01251 | 0.042 | 0.0000 |
| VASP | r2scan+rvv10 (spin) | 500 | Ba1Sr5Po6 | 41.060 | 8 | −499.29584 |  | 0.0278 |
| VASP | r2scan+rvv10 | 600 | Ba1Sr5Po6 | 40.597 | 4 | −499.32298 | −0.010 | 0.0166 |
| VASP | r2scan+rvv10 | 600 | Ba1Sr5Po6 | 40.597 | 15 | −499.34994 | −0.015 | 0.0172 |
| VASP | r2scan+rvv10 (spin) | 500 | Ba1Sr2Po3 | 42.090 | 7 | −253.65556 |  | 0.0173 |
| VASP | r2scan+rvv10 | 600 | Ba1Sr2Po3 | 41.540 | 7 | −253.67763 | 0.011 | 0.0024 |
| VASP | r2scan+rvv10 | 600 | Ba1Sr2Po3 | 41.540 | 14 | −253.67862 | 0.011 | 0.0024 |
| VASP | r2scan+rvv10 (spin) | 500 | Ba2Sr2Po8 | 40.945 | 6 | −578.34105 |  | 0.0620 |
| VASP | r2scan+rvv10 | 600 | Ba2Sr2Po8 | 39.550 | 6 | −578.44914 | −0.030 | 0.0104 |
| VASP | r2scan+rvv10 | 600 | Ba2Sr2Po8 | 39.550 | 12 | −578.45226 | −0.037 | 0.0123 |
| VASP | r2scan+rvv10 | 600 | Ba2Sr2Po8 | 39.550 | 18 | −578.44763 | −0.042 | 0.0066 |
| VASP | r2scan+rvv10 (spin) | 500 | Ba1Sr4Po5 | 41.447 | 6 | −417.35472 |  | 0.0263 |
| VASP | r2scan+rvv10 | 600 | Ba1Sr4Po5 | 40.877 | 6 | −417.39002 | 0.023 | 0.0140 |
| VASP | r2scan+rvv10 | 600 | Ba1Sr4Po5 | 40.877 | 10 | −417.40396 | −0.009 | 0.0141 |
| VASP | r2scan+rvv10 (spin) | 500 | Ba2Sr1Po3 | 44.020 | 7 | −261.65936 |  | 0.0470 |
| VASP | r2scan+rvv10 | 600 | Ba2Sr1Po3 | 43.547 | 7 | −261.68163 | 0.042 | 0.0124 |
| VASP | r2scan+rvv10 | 600 | Ba2Sr1Po3 | 43.547 | 14 | −261.68239 | 0.040 | 0.0124 |
| VASP | r2scan+rvv10 (spin) | 500 | Sr3Po4Ba1 | 41.659 | 4 | −335.42474 |  | 0.0000 |
| VASP | r2scan+rvv10 | 600 | Sr3Po4Ba1 | 41.289 | 4 | −335.44950 | −0.007 | 0.0000 |
| VASP | r2scan+rvv10 | 600 | Sr3Po4Ba1 | 41.289 | 8 | −335.47427 | −0.032 | 0.0000 |
| VASP | r2scan+rvv10 (spin) | 500 | Sr1Po2Ba1 | 42.940 | 8 | −171.74906 |  | 0.0678 |
| VASP | r2scan+rvv10 | 600 | Sr1Po2Ba1 | 42.482 | 5 | −171.78000 | 0.052 | 0.0037 |
| VASP | r2scan+rvv10 | 600 | Sr1Po2Ba1 | 42.482 | 16 | −171.78613 | 0.054 | 0.0053 |
| VASP | r2scan+rvv10 (spin) | 500 | Ba3Sr1Po4 | 44.587 | 8 | −351.48395 |  | 0.0549 |
| VASP | r2scan+rvv10 | 600 | Ba3Sr1Po4 | 44.230 | 6 | −351.51294 | 0.010 | 0.0029 |
| VASP | r2scan+rvv10 | 600 | Ba3Sr1Po4 | 44.230 | 16 | −351.55394 | −0.039 | 0.0035 |
| VASP | r2scan+rvv10 (spin) | 500 | Ba4Sr1Po5 | 45.031 | 6 | −441.37871 |  | 0.0290 |
| VASP | r2scan+rvv10 | 600 | Ba4Sr1Po5 | 44.533 | 6 | −441.41684 | 0.003 | 0.0157 |
| VASP | r2scan+rvv10 | 600 | Ba4Sr1Po5 | 44.533 | 10 | −441.42656 | 0.019 | 0.0157 |
| VASP | r2scan+rvv10 (spin) | 500 | Po1Ba2F2 | 27.503 | 8 | −135.62311 |  | 0.0617 |
| VASP | r2scan+rvv10 | 600 | Po1Ba2F2 | 27.334 | 8 | −135.62843 | 0.022 | 0.0194 |
| VASP | r2scan+rvv10 | 600 | Po1Ba2F2 | 27.334 | 20 | −135.64852 | −0.032 | 0.0083 |
| VASP | r2scan+rvv10 (spin) | 500 | Ba1Po1 | 46.700 | 8 | −89.88549 |  | 0.0000 |
| VASP | r2scan+rvv10 | 600 | Ba1Po1 | 46.045 | 4 | −89.85505 | 0.019 | 0.0000 |
| VASP | r2scan+rvv10 | 600 | Ba1Po1 | 46.045 | 16 | −89.90486 | −0.198 | 0.0000 |
